# A search under pressure: SrCuHg3Au2I12

DFT here is VASP in r²SCAN+rVV10.

P1 at 5 GPa, as DFT relaxed it:
P1; a 4.190, b 13.106, c 21.945, α 104.6, β 91.0, γ 98.0
Sr 0.008 0.625 0.188
Sr 0.686 0.017 0.125
Cu 0.492 0.585 0.320
Cu 0.181 0.063 0.996
Hg 0.010 0.807 0.608
Hg 0.451 0.725 0.426
Hg 0.447 0.495 0.999
Hg 0.839 0.251 0.480
Hg 0.205 0.933 0.883
Hg 0.217 0.133 0.315
Au 0.902 0.405 0.828
Au 0.718 0.868 0.735
Au 0.607 0.290 0.608
Au 0.134 0.385 0.688
I 0.389 0.350 0.428
I 0.261 0.192 0.106
I 0.593 0.521 0.765
I 0.806 0.232 0.259
I 0.032 0.585 0.922
I 0.249 0.709 0.705
I 0.556 0.647 0.535
I 0.889 0.408 0.060
I 0.968 0.466 0.590
I 0.631 0.784 0.870
I 0.432 0.451 0.212
I 0.970 0.532 0.373
I 0.027 0.873 0.456
I 0.535 0.700 0.095
I 0.167 0.028 0.782
I 0.578 0.763 0.291
I 0.703 0.123 0.946
I 0.769 0.229 0.731
I 0.148 0.138 0.553
I 0.122 0.882 0.022
I 0.537 0.966 0.618
I 0.282 0.307 0.887
I 0.149 0.930 0.211
I 0.617 0.047 0.385
Sr has 7 or 8 I at 3.19–3.85 Å; Cu has 4 I at 2.54–2.59 Å; Hg has 4 to 6 I at 2.74–3.31 Å; Au has 2 to 5 I at 2.60–3.18 Å.

VASP's OSZICAR for P1 at 5 GPa, and the stress from its OUTCAR, to which the script adds a correction for the finite basis (the Pulay stress):
       N       E                     dE             d eps       ncg     rms          rms(c)
DAV:   1    -0.115392824223E+04   -0.11539E+04   -0.23327E+01  6730   0.353E+01    0.231E+01
DAV:   2    -0.116274369261E+04   -0.88155E+01   -0.16325E+02  6180   0.732E+01    0.717E+01
DAV:   3    -0.115978944548E+04    0.29542E+01   -0.21395E+01  6950   0.177E+01    0.370E+01
DAV:   4    -0.115148668856E+04    0.83028E+01   -0.80971E+00  6070   0.218E+01    0.158E+01
DAV:   5    -0.114867848359E+04    0.28082E+01   -0.12377E+01  6830   0.270E+01    0.766E+00
DAV:   6    -0.114928563525E+04   -0.60715E+00   -0.64648E+00  6870   0.767E+00    0.669E+00
DAV:   7    -0.114917987750E+04    0.10576E+00   -0.89410E-01  5320   0.724E+00    0.363E+00
DAV:   8    -0.114922292856E+04   -0.43051E-01   -0.33186E-01  5890   0.619E+00    0.295E+00
DAV:   9    -0.114920656899E+04    0.16360E-01   -0.17490E-01  5820   0.378E+00    0.166E+00
DAV:  10    -0.114919863238E+04    0.79366E-02   -0.33562E-02  6260   0.146E+00    0.917E-01
DAV:  11    -0.114919599688E+04    0.26355E-02   -0.28416E-02  5280   0.146E+00    0.389E-01
DAV:  12    -0.114919751451E+04   -0.15176E-02   -0.17325E-02  5790   0.414E-01    0.303E-01
DAV:  13    -0.114919748644E+04    0.28067E-04   -0.84584E-04  6290   0.128E-01    0.236E-01
DAV:  14    -0.114919744916E+04    0.37279E-04   -0.17368E-04  4410   0.142E-01    0.119E-01
DAV:  15    -0.114919739788E+04    0.51284E-04   -0.36973E-04  5400   0.139E-01    0.107E-01
DAV:  16    -0.114919740487E+04   -0.69895E-05   -0.90571E-05  4370   0.344E-02
   1 F= -.11491974E+04 E0= -.11491974E+04  d E =-.988257E-06
  in kB      47.17013    47.42465    47.40822     0.02439    -0.01490    -0.00137
  external pressure =       47.33 kB  Pullay stress =        0.00 kB

P2 at 5 GPa, as DFT relaxed it:
P1; a 4.263, b 12.989, c 21.800, α 104.2, β 92.4, γ 98.3
Sr 0.005 0.624 0.192
Sr 0.666 0.012 0.124
Cu 0.500 0.586 0.323
Cu 0.160 0.390 0.687
Hg 0.045 0.810 0.606
Hg 0.460 0.732 0.428
Hg 0.413 0.488 0.003
Hg 0.853 0.260 0.482
Hg 0.076 0.919 0.867
Hg 0.225 0.133 0.316
Au 0.919 0.411 0.827
Au 0.768 0.880 0.736
Au 0.617 0.306 0.615
Au 0.221 0.052 0.987
I 0.405 0.354 0.429
I 0.249 0.189 0.107
I 0.594 0.521 0.761
I 0.812 0.230 0.259
I 0.998 0.583 0.926
I 0.297 0.720 0.705
I 0.587 0.649 0.535
I 0.872 0.405 0.064
I 0.020 0.471 0.596
I 0.532 0.781 0.876
I 0.430 0.449 0.215
I 0.984 0.535 0.375
I 0.046 0.879 0.458
I 0.518 0.696 0.098
I 0.242 0.037 0.778
I 0.590 0.766 0.293
I 0.715 0.134 0.935
I 0.838 0.239 0.727
I 0.168 0.150 0.556
I 0.074 0.870 0.024
I 0.572 0.968 0.615
I 0.306 0.313 0.885
I 0.144 0.929 0.212
I 0.628 0.051 0.387
Sr has 7 or 8 I at 3.18–3.83 Å; Cu has 3 or 4 I at 2.54–2.60 Å; Hg has 3 to 6 I at 2.73–3.33 Å; Au has 2 to 5 I at 2.61–3.19 Å.

VASP's OSZICAR for P2 at 5 GPa, and the stress from its OUTCAR, to which the script adds a correction for the finite basis (the Pulay stress):
       N       E                     dE             d eps       ncg     rms          rms(c)
DAV:   1    -0.115046916662E+04   -0.11505E+04   -0.11242E+01  6480   0.235E+01    0.212E+01
DAV:   2    -0.115452746015E+04   -0.40583E+01   -0.85859E+01  5832   0.645E+01    0.358E+01
DAV:   3    -0.115170924106E+04    0.28182E+01   -0.13482E+01  6584   0.177E+01    0.172E+01
DAV:   4    -0.114941233298E+04    0.22969E+01   -0.38829E+00  5416   0.251E+01    0.986E+00
DAV:   5    -0.114925516634E+04    0.15717E+00   -0.56585E+00  6472   0.186E+01    0.829E+00
DAV:   6    -0.114926223938E+04   -0.70730E-02   -0.17335E+00  7032   0.599E+00    0.476E+00
DAV:   7    -0.114913193537E+04    0.13030E+00   -0.80257E-01  6024   0.948E+00    0.241E+00
DAV:   8    -0.114914511322E+04   -0.13178E-01   -0.81435E-01  6432   0.493E+00    0.286E+00
DAV:   9    -0.114914799634E+04   -0.28831E-02   -0.75893E-02  5960   0.174E+00    0.233E+00
DAV:  10    -0.114914702976E+04    0.96658E-03   -0.27408E-02  6784   0.874E-01    0.212E+00
DAV:  11    -0.114914579324E+04    0.12365E-02   -0.42096E-02  6232   0.211E+00    0.127E+00
DAV:  12    -0.114914410788E+04    0.16854E-02   -0.31335E-02  7504   0.913E-01    0.140E+00
DAV:  13    -0.114914321655E+04    0.89132E-03   -0.43805E-03  6392   0.299E-01    0.143E+00
DAV:  14    -0.114914260494E+04    0.61162E-03   -0.74694E-04  5352   0.179E-01    0.123E+00
DAV:  15    -0.114913864963E+04    0.39553E-02   -0.26857E-03  6696   0.679E-01    0.665E-01
DAV:  16    -0.114913720666E+04    0.14430E-02   -0.45532E-03  7144   0.470E-01    0.429E-01
DAV:  17    -0.114913728296E+04   -0.76298E-04   -0.15105E-03  5520   0.124E-01    0.435E-01
DAV:  18    -0.114913717705E+04    0.10591E-03   -0.15558E-04  4432   0.845E-02    0.363E-01
DAV:  19    -0.114913682222E+04    0.35483E-03   -0.19690E-04  4888   0.198E-01    0.228E-01
DAV:  20    -0.114913658868E+04    0.23354E-03   -0.62673E-04  5856   0.278E-01    0.796E-02
DAV:  21    -0.114913667552E+04   -0.86844E-04   -0.75014E-04  5352   0.910E-02    0.979E-02
DAV:  22    -0.114913667417E+04    0.13532E-05   -0.24629E-05  3264   0.313E-02
   1 F= -.11491367E+04 E0= -.11491367E+04  d E =-.576999E-11
  in kB      43.70176    49.65524    49.51017     0.18597    -0.44900     0.50684
  external pressure =       47.62 kB  Pullay stress =        0.00 kB

S524 at 5 GPa, as DFT relaxed it:
P1; a 4.161, b 12.952, c 21.586, α 93.7, β 93.3, γ 97.3
Sr 0.591 0.787 0.475
Sr 0.291 0.217 0.529
Cu 0.633 0.740 0.126
Cu 0.885 0.338 0.658
Hg 0.156 0.774 0.664
Hg 0.242 0.749 0.999
Hg 0.701 0.770 0.832
Hg 0.475 0.262 0.923
Hg 0.992 0.258 0.083
Hg 0.950 0.261 0.764
Au 0.201 0.676 0.341
Au 0.936 0.742 0.235
Au 0.768 0.227 0.348
Au 0.474 0.235 0.232
I 0.552 0.647 0.603
I 0.073 0.870 0.373
I 0.081 0.616 0.110
I 0.322 0.899 0.895
I 0.612 0.618 0.939
I 0.874 0.887 0.058
I 0.765 0.907 0.726
I 0.563 0.575 0.270
I 0.176 0.922 0.560
I 0.017 0.595 0.448
I 0.078 0.635 0.775
I 0.443 0.877 0.210
I 0.791 0.140 0.633
I 0.367 0.356 0.391
I 0.503 0.110 0.116
I 0.956 0.402 0.874
I 0.957 0.121 0.957
I 0.465 0.400 0.041
I 0.438 0.422 0.711
I 0.063 0.091 0.278
I 0.878 0.405 0.550
I 0.706 0.084 0.444
I 0.397 0.124 0.796
I 0.969 0.372 0.208
Sr has 7 I at 3.17–3.58 Å; Cu has 4 I at 2.53–2.68 Å; Hg has 6 I at 2.75–3.36 Å; Au has 4 I at 2.62–3.18 Å.

VASP's OSZICAR for S524 at 5 GPa, and the stress from its OUTCAR, to which the script adds a correction for the finite basis (the Pulay stress):
       N       E                     dE             d eps       ncg     rms          rms(c)
DAV:   1    -0.116869488131E+04   -0.11687E+04   -0.24469E+01 22500   0.539E+01    0.699E+01
DAV:   2    -0.139857056351E+04   -0.22988E+03   -0.29249E+03 22740   0.132E+02    0.618E+02
DAV:   3    -0.140232882612E+04   -0.37583E+01   -0.39232E+02 23760   0.826E+01    0.464E+02
DAV:   4    -0.131313396955E+04    0.89195E+02   -0.12136E+02 23560   0.341E+01    0.341E+02
DAV:   5    -0.138899686357E+04   -0.75863E+02   -0.25119E+02 18930   0.131E+02    0.240E+02
DAV:   6    -0.117463563464E+04    0.21436E+03   -0.20659E+02 21350   0.409E+01    0.856E+01
DAV:   7    -0.116210171703E+04    0.12534E+02   -0.48445E+01 21050   0.250E+01    0.393E+01
DAV:   8    -0.115810043293E+04    0.40013E+01   -0.92087E+00 22040   0.155E+01    0.271E+01
DAV:   9    -0.115579195620E+04    0.23085E+01   -0.40489E+00 21770   0.870E+00    0.205E+01
DAV:  10    -0.115227209448E+04    0.35199E+01   -0.39065E+00 23740   0.897E+00    0.111E+01
DAV:  11    -0.114997502423E+04    0.22971E+01   -0.28299E+00 21180   0.166E+01    0.833E+00
DAV:  12    -0.114980558752E+04    0.16944E+00   -0.35437E+00 24190   0.760E+00    0.825E+00
DAV:  13    -0.114969150531E+04    0.11408E+00   -0.24680E-01 22370   0.288E+00    0.782E+00
DAV:  14    -0.114926294451E+04    0.42856E+00   -0.49381E-01 23970   0.102E+01    0.627E+00
DAV:  15    -0.114928561751E+04   -0.22673E-01   -0.11950E+00 22810   0.537E+00    0.707E+00
DAV:  16    -0.114928538193E+04    0.23558E-03   -0.14766E-01 21370   0.130E+00    0.712E+00
DAV:  17    -0.114927384748E+04    0.11534E-01   -0.17032E-02 21550   0.542E-01    0.705E+00
DAV:  18    -0.114923701096E+04    0.36837E-01   -0.13253E-02 23170   0.165E+00    0.655E+00
DAV:  19    -0.114915115588E+04    0.85855E-01   -0.23194E-01 20000   0.540E+00    0.499E+00
DAV:  20    -0.114916581477E+04   -0.14659E-01   -0.15750E-01 21740   0.103E+00    0.493E+00
DAV:  21    -0.114916701813E+04   -0.12034E-02   -0.12064E-02 21020   0.404E-01    0.493E+00
DAV:  22    -0.114916688621E+04    0.13192E-03   -0.29675E-03 17490   0.580E-01    0.477E+00
DAV:  23    -0.114916426301E+04    0.26232E-02   -0.10235E-02 23620   0.865E-01    0.454E+00
DAV:  24    -0.114916673561E+04   -0.24726E-02   -0.15948E-02 21610   0.129E+00    0.369E+00
DAV:  25    -0.114916333414E+04    0.34015E-02   -0.88717E-03 19260   0.857E-01    0.360E+00
DAV:  26    -0.114916238461E+04    0.94952E-03   -0.29714E-03 23060   0.225E-01    0.343E+00
DAV:  27    -0.114916233884E+04    0.45773E-04   -0.41974E-04 18450   0.728E-02    0.340E+00
DAV:  28    -0.114916183354E+04    0.50530E-03   -0.38070E-05 11550   0.811E-02    0.335E+00
DAV:  29    -0.114915970051E+04    0.21330E-02   -0.20083E-03 19680   0.391E-01    0.274E+00
DAV:  30    -0.114916002832E+04   -0.32781E-03   -0.22203E-03 23660   0.236E-01    0.245E+00
DAV:  31    -0.114916002959E+04   -0.12657E-05   -0.26081E-04 16860   0.556E-02    0.243E+00
DAV:  32    -0.114916019235E+04   -0.16276E-03   -0.31271E-05 11590   0.663E-02    0.242E+00
DAV:  33    -0.114915992269E+04    0.26967E-03   -0.45410E-05 12470   0.565E-02    0.235E+00
DAV:  34    -0.114915819229E+04    0.17304E-02   -0.62393E-04 18650   0.298E-01    0.193E+00
DAV:  35    -0.114915724849E+04    0.94380E-03   -0.10827E-03 22340   0.216E-01    0.158E+00
DAV:  36    -0.114915719954E+04    0.48955E-04   -0.40552E-04 18870   0.555E-02    0.150E+00
DAV:  37    -0.114915695142E+04    0.24812E-03   -0.31177E-05 10420   0.643E-02    0.138E+00
DAV:  38    -0.114915636673E+04    0.58469E-03   -0.38920E-04 18340   0.204E-01    0.104E+00
DAV:  39    -0.114915599451E+04    0.37222E-03   -0.51915E-04 21130   0.153E-01    0.685E-01
DAV:  40    -0.114915596471E+04    0.29796E-04   -0.30353E-04 19250   0.779E-02    0.588E-01
DAV:  41    -0.114915590859E+04    0.56124E-04   -0.34791E-05 11720   0.543E-02    0.522E-01
DAV:  42    -0.114915584948E+04    0.59113E-04   -0.10091E-04 14400   0.462E-02    0.403E-01
DAV:  43    -0.114915577585E+04    0.73630E-04   -0.48393E-05 11460   0.742E-02    0.326E-01
DAV:  44    -0.114915575214E+04    0.23701E-04   -0.10967E-04 17710   0.372E-02    0.298E-01
DAV:  45    -0.114915575400E+04   -0.18568E-05   -0.73218E-06  9010   0.171E-02
   1 F= -.11491558E+04 E0= -.11491360E+04  d E =-.395091E-01
  in kB      47.93704    48.46268    48.47461    -0.05415    -0.02729     0.06078
  external pressure =       48.29 kB  Pullay stress =        0.00 kB

I at 5 GPa, as DFT relaxed it:
Cmce; a 6.595, b 4.288, c 9.447, α 90.0, β 90.0, γ 90.0
I 8f 0.500 0.180 0.622
I–I contacts of 2.78 Å.

VASP's OSZICAR for I at 5 GPa, and the stress from its OUTCAR, to which the script adds a correction for the finite basis (the Pulay stress):
       N       E                     dE             d eps       ncg     rms          rms(c)
DAV:   1    -0.970073733456E+02   -0.97007E+02   -0.90147E-01  5440   0.443E+00    0.271E+00
DAV:   2    -0.970073246814E+02    0.48664E-04   -0.31197E-02  5928   0.750E-01    0.207E+00
DAV:   3    -0.970065010113E+02    0.82367E-03   -0.61365E-03  5680   0.367E-01    0.243E-01
DAV:   4    -0.970064379113E+02    0.63100E-04   -0.88873E-04  5816   0.119E-01    0.488E-02
DAV:   5    -0.970064378462E+02    0.65164E-07   -0.36208E-05  6144   0.254E-02    0.346E-02
DAV:   6    -0.970064431317E+02   -0.52855E-05   -0.12509E-05  5872   0.174E-02    0.114E-02
DAV:   7    -0.970064448733E+02   -0.17416E-05   -0.32049E-06  5376   0.696E-03    0.432E-03
DAV:   8    -0.970064447701E+02    0.10315E-06   -0.16858E-07  3496   0.198E-03
   1 F= -.97006445E+02 E0= -.97006445E+02  d E =-.611388E-10
  in kB      49.84093    48.98875    49.94059     0.00000     0.00000     0.00000
  external pressure =       49.59 kB  Pullay stress =        0.00 kB

HgI2 at 5 GPa, as DFT relaxed it:
C2/c; a 7.093, b 4.179, c 12.961, α 90.0, β 96.7, γ 90.0
Hg 4a 0.000 0.000 0.000
I 8f 0.335 0.920 0.359
Hg has 6 I at 2.70–3.18 Å.

VASP's OSZICAR for HgI2 at 5 GPa, and the stress from its OUTCAR, to which the script adds a correction for the finite basis (the Pulay stress):
       N       E                     dE             d eps       ncg     rms          rms(c)
DAV:   1    -0.196221620668E+03   -0.19622E+03   -0.13639E+00  3376   0.108E+01    0.231E+00
DAV:   2    -0.196210987317E+03    0.10633E-01   -0.10366E-01  4552   0.247E+00    0.174E+00
DAV:   3    -0.196209375681E+03    0.16116E-02   -0.20169E-02  4288   0.937E-01    0.634E-01
DAV:   4    -0.196210003810E+03   -0.62813E-03   -0.29265E-03  4184   0.339E-01    0.400E-01
DAV:   5    -0.196209734424E+03    0.26939E-03   -0.28187E-04  4360   0.128E-01    0.156E-01
DAV:   6    -0.196209675028E+03    0.59396E-04   -0.25545E-04  3800   0.111E-01    0.515E-02
DAV:   7    -0.196209681516E+03   -0.64885E-05   -0.29815E-05  3712   0.330E-02    0.306E-02
DAV:   8    -0.196209682984E+03   -0.14677E-05   -0.11562E-06  2392   0.112E-02
   1 F= -.19620968E+03 E0= -.19620968E+03  d E =-.567466E-14
  in kB      48.43242    48.60243    49.29470     0.00000     0.00000     0.41721
  external pressure =       48.78 kB  Pullay stress =        0.00 kB

CuI at 5 GPa, as DFT relaxed it:
P63mc; a 3.964, b 3.964, c 13.531, α 90.0, β 90.0, γ 120.0
Cu 2a 0.000 0.000 0.328
Cu 2b 0.667 0.333 0.423
I 2a 0.000 0.000 0.016
I 2b 0.667 0.333 0.234
Cu has 4 I at 2.55–2.62 Å.

VASP's OSZICAR for CuI at 5 GPa, and the stress from its OUTCAR, to which the script adds a correction for the finite basis (the Pulay stress):
       N       E                     dE             d eps       ncg     rms          rms(c)
DAV:   1    -0.140896600068E+03   -0.14090E+03   -0.31909E+00  2568   0.176E+01    0.587E+00
DAV:   2    -0.140721895579E+03    0.17470E+00   -0.30179E+00  2192   0.294E+01    0.411E+00
DAV:   3    -0.140636920295E+03    0.84975E-01   -0.45162E-01  2180   0.104E+01    0.127E+00
DAV:   4    -0.140639929380E+03   -0.30091E-02   -0.32978E-02  2828   0.179E+00    0.345E-01
DAV:   5    -0.140639372661E+03    0.55672E-03   -0.49082E-03  2388   0.144E+00    0.169E-01
DAV:   6    -0.140639361058E+03    0.11603E-04   -0.78921E-04  2284   0.595E-01    0.107E-01
DAV:   7    -0.140639372345E+03   -0.11287E-04   -0.12104E-04  2284   0.815E-02    0.697E-02
DAV:   8    -0.140639369298E+03    0.30477E-05   -0.30224E-05  2484   0.113E-01    0.199E-02
DAV:   9    -0.140639367541E+03    0.17562E-05   -0.16529E-05  1924   0.898E-02
   1 F= -.14063937E+03 E0= -.14063937E+03  d E =-.601456E-11
  in kB      46.83763    46.83763    47.86219     0.00000     0.00000     0.00000
  external pressure =       47.18 kB  Pullay stress =        0.00 kB

SrI2 at 5 GPa, as DFT relaxed it:
P-62m; a 8.571, b 8.571, c 4.675, α 90.0, β 90.0, γ 120.0
Sr 1b 0.000 0.000 0.500
Sr 2c 0.667 0.333 0.000
I 3g 0.594 0.000 0.500
I 3f 0.000 0.258 0.000
Sr has 9 I at 3.22–3.50 Å.

VASP's OSZICAR for SrI2 at 5 GPa, and the stress from its OUTCAR, to which the script adds a correction for the finite basis (the Pulay stress):
       N       E                     dE             d eps       ncg     rms          rms(c)
DAV:   1    -0.221365806709E+03   -0.22137E+03   -0.25103E+00   968   0.772E+00    0.197E+01
DAV:   2    -0.221360072069E+03    0.57346E-02   -0.59430E-02  1152   0.113E+00    0.108E+01
DAV:   3    -0.221355857283E+03    0.42148E-02   -0.44245E-02  1156   0.897E-01    0.102E+00
DAV:   4    -0.221355468111E+03    0.38917E-03   -0.40532E-03  1120   0.308E-01    0.835E-01
DAV:   5    -0.221355519198E+03   -0.51087E-04   -0.42856E-04  1264   0.108E-01    0.208E-01
DAV:   6    -0.221355503158E+03    0.16040E-04   -0.53381E-05  1144   0.345E-02    0.173E-01
DAV:   7    -0.221355504782E+03   -0.16242E-05   -0.87648E-06  1144   0.149E-02
   1 F= -.22135550E+03 E0= -.22135550E+03  d E =-.796460E-30
  in kB      49.86407    49.86407    49.76750    -0.00000    -0.00000     0.00000
  external pressure =       49.83 kB  Pullay stress =        0.00 kB

Au at 5 GPa, as DFT relaxed it:
Fm-3m; a 4.064, b 4.064, c 4.064, α 90.0, β 90.0, γ 90.0
Au 4a 0.000 0.000 0.000
Au has 12 neighbours at 2.87 Å.

VASP's OSZICAR for Au at 5 GPa, and the stress from its OUTCAR, to which the script adds a correction for the finite basis (the Pulay stress):
       N       E                     dE             d eps       ncg     rms          rms(c)
DAV:   1    -0.494329434170E+02   -0.49433E+02   -0.59741E-01  8000   0.126E+01    0.529E+00
DAV:   2    -0.494201929070E+02    0.12751E-01   -0.84455E-03  7880   0.175E+00    0.350E+00
DAV:   3    -0.494195465238E+02    0.64638E-03   -0.33655E-03  7928   0.841E-01    0.622E-01
DAV:   4    -0.494194252928E+02    0.12123E-03   -0.27904E-04  7480   0.449E-01    0.304E-02
DAV:   5    -0.494194349083E+02   -0.96154E-05   -0.14158E-05  6632   0.371E-02    0.183E-02
DAV:   6    -0.494194370615E+02   -0.21532E-05   -0.34239E-07  6360   0.140E-02    0.120E-03
DAV:   7    -0.494194371345E+02   -0.73014E-07   -0.80441E-08  3712   0.278E-03
   1 F= -.49419437E+02 E0= -.49418959E+02  d E =-.955955E-03
  in kB      51.37779    51.37779    51.37779    -0.00000     0.00000    -0.00000
  external pressure =       51.38 kB  Pullay stress =        0.00 kB
